# The study of a defect in HSE06 for F2-1: Sn4B6Pb5O18

Its self-consistent runs, the preliminary ones and those for corrections included. Energies and band edges depend on the cutoff and k-points, and different programs and functionals share no zero. A gap that is reported also takes in k-points off these meshes
| Program | Functional | Cutoff (eV) | Cell | Å³/atom | k-points | Energy (eV) | Band edges on its mesh (eV) | Pressure (GPa) | Largest force (eV/Å) |
| --- | --- | --- | --- | --- | --- | --- | --- | --- | --- |
| Our DFT code | r2scan+rvv10 | 500 | Pb5Sn4B6O18 | 15.913 | 13 | −94918.71501 | 6.1581 8.3196 | −0.144 | 0.1025 |
| Our DFT code | r2scan+rvv10 | 500 | Pb5Sn4B6O18 | 15.863 | 13 | −94918.71746 | 6.2178 8.3546 | 0.001 | 0.0031 |
| Our DFT code | r2scan+rvv10 | 500 | Pb5Sn4B6O18 | 15.863 | 50 | −94918.71754 | 6.2741 8.3238 | 0.001 | 0.0031 |
| Our DFT code | r2scan (the frozen core as stored) | 500 | Pb5Sn4B6O18 | 15.863 | 13 | −94948.90913 | 6.2319 8.4401 | 0.932 | 0.0702 |
| Our DFT code | r2scan (the frozen core as stored) | 500 | Pb5Sn4B6O18 | 15.863 | 50 | −94948.90921 | 6.2880 8.4100 | 0.932 | 0.0701 |
| Our DFT code | r2scan (the frozen core as stored) | 500 | Pb5Sn4B6O18 | 15.863 | 50 | −94948.90921 | 6.2880 8.4100 |  |  |
| Our DFT code | hse06 (the frozen core as stored) | 500 | Pb5Sn4B6O18 | 15.863 | 7 | −94823.30521 | 5.8897 8.6447 |  |  |
| Our DFT code | r2scan (the frozen core as stored) | 500 | Pb5Sn4B6O18 | 15.863 | 22 | −94948.90925 | 6.2504 8.4112 | 0.932 | 0.0701 |
| VASP | r2scan | 420 | Pb5Sn4B6O18 | 15.863 | 22 | −595.42595 |  | −0.336 | 0.0905 |
| VASP | r2scan+rvv10 | 420 | Pb5Sn4B6O18 | 15.863 | 22 | −588.07450 |  | −1.215 | 0.1086 |
| Our DFT code | r2scan | 500 | Pb5Sn4B6O18 | 15.863 | 13 | −94948.92326 | 6.2320 8.4380 | 0.952 | 0.0548 |
| Our DFT code | r2scan | 500 | Pb5Sn4B6O18 | 15.863 | 50 | −94948.92333 | 6.2881 8.4079 | 0.952 | 0.0549 |
| Our DFT code | r2scan | 500 | Pb5Sn4B6O18 | 15.863 | 13 | −94948.92326 | 6.2320 8.4380 |  |  |
| Our DFT code | r2scan | 500 | Pb5Sn4B6O18 | 15.863 | 16 | −94948.92337 | 6.2320 8.4070 |  |  |

Its other runs
| Program | Run | Functional | Cutoff or basis | Atoms | k-mesh | Charge | Energy (eV) | Levels round the gap (eV) |
| --- | --- | --- | --- | --- | --- | --- | --- | --- |
| VASP | supercell | pbesol | 420 eV | 99 | one point |  | −698.40969 | 1.959 2.276 4.453 4.534 |
| VASP | supercell | pbesol | 420 eV | 98 | one point | +2 | −695.29485 | 1.916 2.233 3.904 4.494 |
| VASP | supercell | pbesol | 420 eV | 98 | one point | +2 | −695.09600 | 1.880 2.184 3.987 4.406 |
| VASP | supercell | pbesol | 420 eV | 98 | one point | +2 | −694.74239 | 1.981 2.262 3.612 4.451 |
| VASP | supercell | pbesol | 420 eV | 98 | one point |  | −688.43904 | 2.212 2.904 4.406 4.510 |
| VASP | supercell | pbesol | 420 eV | 98 | one point | +1 | −691.62594 | 2.227 3.466 4.381 4.500; 1.904 2.237 3.922 4.419 |
| VASP | supercell | pbesol | 420 eV | 98 | one point | +1 | −691.62280 | 2.233 3.186 4.401 4.495; 1.946 2.246 3.675 4.425 |
| VASP | supercell | pbesol | 420 eV | 98 | one point | +1 | −691.63206 | 2.232 3.436 4.380 4.495; 1.905 2.242 3.894 4.413 |
| VASP | supercell | r2scan+rvv10 | 420 eV | 99 | one point |  | −1764.20836 | 3.123 3.385 5.813 5.909 |
| VASP | supercell | r2scan+rvv10 | 420 eV | 98 | one point | +2 | −1762.90670 | 3.035 3.347 5.211 5.861 |
| VASP | supercell | r2scan+rvv10 | 420 eV | 98 | one point |  | −1753.45217 | 3.328 4.050 5.772 5.869 |
| VASP | supercell | r2scan+rvv10 | 420 eV | 98 | one point | +1 | −1758.02773 | 3.331 4.592 5.716 5.841; 3.056 3.342 5.377 5.753 |
| VASP | supercell | pbesol | 420 eV | 99 | one point |  | −698.40020 | 1.976 2.293 4.443 4.539 |
| VASP | supercell | hse06 | 420 eV | 98 | one point | +2 | −806.20565 | 2.752 3.046 5.464 6.151 |
| VASP | supercell | hse06 | 420 eV | 99 | one point |  | −808.49475 | 2.838 3.074 6.103 6.202 |
| VASP | supercell | hse06 | 420 eV | 98 | one point | +1 | −801.18423 | 3.020 4.502 5.987 6.121; 2.778 3.035 5.624 6.034 |
| VASP | supercell | hse06 | 420 eV | 98 | one point |  | −796.62475 | 3.015 3.824 6.059 6.156 |
